# A search under pressure: CsRbZn3AuH9

DFT here is VASP in r²SCAN+rVV10.

S178 at 5 GPa, as DFT relaxed it:
P1; a 6.620, b 7.388, c 8.722, α 70.7, β 73.7, γ 83.8
Cs 0.050 0.765 0.992
Cs 0.930 0.226 0.144
Rb 0.993 0.517 0.555
Rb 0.357 0.059 0.613
Zn 0.712 0.133 0.811
Zn 0.440 0.396 0.773
Zn 0.622 0.542 0.912
Zn 0.307 0.878 0.294
Zn 0.377 0.469 0.195
Zn 0.566 0.614 0.335
H 0.054 0.849 0.597
H 0.959 0.158 0.509
H 0.703 0.877 0.454
H 0.044 0.205 0.432
H 0.965 0.829 0.676
H 0.751 0.922 0.501
H 0.632 0.289 0.644
H 0.532 0.615 0.729
H 0.956 0.142 0.787
H 0.388 0.728 0.462
H 0.459 0.399 0.380
H 0.066 0.862 0.316
H 0.644 0.902 0.807
H 0.214 0.355 0.776
H 0.871 0.533 0.861
H 0.371 0.108 0.295
H 0.802 0.618 0.321
H 0.129 0.467 0.257
Au 0.531 0.824 0.026
Au 0.474 0.189 0.076
Cs has 7 or 9 H at 2.74–3.32 Å; Rb has 12 or 13 H at 2.56–3.10 Å; Zn has 2 or 3 H at 1.54–1.83 Å; Au has 1 H at 1.75–1.76 Å; H–H contacts of 0.75 Å.

VASP's OSZICAR for S178 at 5 GPa, and the stress from its OUTCAR, to which the script adds a correction for the finite basis (the Pulay stress):
       N       E                     dE             d eps       ncg     rms          rms(c)
DAV:   1    -0.299288141315E+03   -0.29929E+03   -0.72769E+00 10440   0.655E+01    0.437E+01
DAV:   2    -0.298528060930E+03    0.76008E+00   -0.27466E+00  9712   0.468E+01    0.301E+01
DAV:   3    -0.298642992370E+03   -0.11493E+00   -0.14156E+00 10776   0.233E+01    0.444E+00
DAV:   4    -0.298552773771E+03    0.90219E-01   -0.44322E-01 10376   0.226E+01    0.431E+00
DAV:   5    -0.298563519118E+03   -0.10745E-01   -0.12811E-01 11496   0.548E+00    0.861E-01
DAV:   6    -0.298564283712E+03   -0.76459E-03   -0.27701E-02 11640   0.180E+00    0.133E+00
DAV:   7    -0.298565080129E+03   -0.79642E-03   -0.70951E-03 12104   0.689E-01    0.643E-01
DAV:   8    -0.298565413576E+03   -0.33345E-03   -0.27007E-03 12048   0.142E+00    0.995E-01
DAV:   9    -0.298565316347E+03    0.97229E-04   -0.10338E-03 11984   0.874E-01    0.135E-01
DAV:  10    -0.298565335257E+03   -0.18910E-04   -0.52317E-04 12128   0.234E-01    0.775E-01
DAV:  11    -0.298565342013E+03   -0.67560E-05   -0.15575E-04 10736   0.122E-01    0.475E-01
DAV:  12    -0.298565335839E+03    0.61738E-05   -0.57778E-05  7640   0.225E-01
   1 F= -.29856534E+03 E0= -.29856534E+03  d E =-.135784E-11
  in kB      47.75879    46.95160    46.91355    -0.03959    -0.26536    -0.06603
  external pressure =       47.21 kB  Pullay stress =        0.00 kB

S216 at 5 GPa, as DFT relaxed it:
P1; a 6.959, b 7.470, c 8.300, α 67.8, β 74.8, γ 79.7
Cs 0.360 0.052 0.579
Cs 0.890 0.252 0.241
Rb 0.021 0.792 0.954
Rb 0.023 0.538 0.517
Zn 0.717 0.163 0.752
Zn 0.471 0.466 0.713
Zn 0.674 0.536 0.883
Zn 0.298 0.905 0.219
Zn 0.392 0.500 0.135
Zn 0.558 0.635 0.298
H 0.162 0.155 0.923
H 0.062 0.872 0.536
H 0.738 0.880 0.471
H 0.968 0.891 0.600
H 0.070 0.194 0.884
H 0.739 0.874 0.383
H 0.243 0.521 0.741
H 0.629 0.629 0.669
H 0.951 0.166 0.674
H 0.377 0.753 0.413
H 0.464 0.425 0.337
H 0.072 0.885 0.238
H 0.694 0.922 0.744
H 0.605 0.328 0.587
H 0.907 0.509 0.870
H 0.330 0.131 0.237
H 0.785 0.634 0.285
H 0.157 0.507 0.198
Au 0.548 0.847 0.961
Au 0.499 0.204 0.033
Cs has 12 or 13 H at 2.73–3.27 Å; Rb has 9 or 12 H at 2.56–3.03 Å; Zn has 2 or 3 H at 1.55–1.87 Å; Au has 1 H at 1.74–1.75 Å; H–H contacts of 0.75–0.76 Å.

VASP's OSZICAR for S216 at 5 GPa, and the stress from its OUTCAR, to which the script adds a correction for the finite basis (the Pulay stress):
       N       E                     dE             d eps       ncg     rms          rms(c)
DAV:   1    -0.298591434717E+03   -0.29859E+03   -0.53826E+00 11145   0.385E+01    0.378E+01
DAV:   2    -0.298441364447E+03    0.15007E+00   -0.16040E+00 10680   0.322E+01    0.246E+01
DAV:   3    -0.298448578800E+03   -0.72144E-02   -0.33503E-01 10740   0.112E+01    0.823E+00
DAV:   4    -0.298433398236E+03    0.15181E-01   -0.10236E-01 10050   0.756E+00    0.914E-01
DAV:   5    -0.298435885345E+03   -0.24871E-02   -0.24787E-02 12450   0.182E+00    0.200E+00
DAV:   6    -0.298436222579E+03   -0.33723E-03   -0.42186E-03 12000   0.810E-01    0.939E-01
DAV:   7    -0.298436304578E+03   -0.81999E-04   -0.97013E-04 12135   0.312E-01    0.130E+00
DAV:   8    -0.298436350225E+03   -0.45647E-04   -0.43214E-04 12000   0.294E-01    0.442E-01
DAV:   9    -0.298436357301E+03   -0.70765E-05   -0.14845E-04 11520   0.327E-01    0.220E-01
DAV:  10    -0.298436358205E+03   -0.90417E-06   -0.62089E-05  8370   0.115E-01
   1 F= -.29843636E+03 E0= -.29843636E+03  d E =-.624727E-12
  in kB      45.05827    45.07774    45.20313     0.07259     0.15734    -0.07180
  external pressure =       45.11 kB  Pullay stress =        0.00 kB

P1 at 5 GPa, as DFT relaxed it:
P1; a 4.697, b 8.248, c 9.835, α 97.7, β 90.4, γ 90.7
Cs 0.332 0.128 0.975
Cs 0.848 0.606 0.463
Rb 0.313 0.556 0.098
Rb 0.850 0.050 0.599
Zn 0.867 0.398 0.826
Zn 0.859 0.261 0.252
Zn 0.375 0.427 0.673
Zn 0.291 0.898 0.316
Zn 0.310 0.775 0.748
Zn 0.788 0.912 0.157
H 0.351 0.613 0.629
H 0.826 0.216 0.856
H 0.795 0.411 0.170
H 0.023 0.826 0.035
H 0.224 0.344 0.275
H 0.725 0.401 0.670
H 0.236 0.408 0.822
H 0.438 0.768 0.908
H 0.801 0.542 0.949
H 0.836 0.103 0.131
H 0.358 0.728 0.365
H 0.359 0.936 0.678
H 0.359 0.040 0.453
H 0.935 0.770 0.737
H 0.435 0.891 0.160
H 0.925 0.870 0.301
H 0.724 0.258 0.410
H 0.204 0.313 0.550
Au 0.805 0.759 0.898
Au 0.350 0.221 0.382
Cs has 10 or 11 H at 2.74–3.28 Å; Rb has 10 H at 2.64–3.12 Å; Zn has 4 H at 1.58–1.84 Å; Au has 4 H at 1.67–1.92 Å.

VASP's OSZICAR for P1 at 5 GPa, and the stress from its OUTCAR, to which the script adds a correction for the finite basis (the Pulay stress):
       N       E                     dE             d eps       ncg     rms          rms(c)
DAV:   1    -0.298997509845E+03   -0.29900E+03   -0.68056E+00  8928   0.715E+01    0.375E+01
DAV:   2    -0.298392313892E+03    0.60520E+00   -0.27630E+00  8624   0.532E+01    0.284E+01
DAV:   3    -0.298504698983E+03   -0.11239E+00   -0.13439E+00  9368   0.251E+01    0.440E+00
DAV:   4    -0.298422062207E+03    0.82637E-01   -0.42634E-01  9136   0.237E+01    0.564E+00
DAV:   5    -0.298434377907E+03   -0.12316E-01   -0.14890E-01 10152   0.554E+00    0.750E-01
DAV:   6    -0.298433978260E+03    0.39965E-03   -0.32015E-02 10384   0.259E+00    0.263E+00
DAV:   7    -0.298435225655E+03   -0.12474E-02   -0.11638E-02 10104   0.753E-01    0.399E+00
DAV:   8    -0.298436004826E+03   -0.77917E-03   -0.38786E-03  9560   0.205E+00    0.353E+00
DAV:   9    -0.298435907938E+03    0.96888E-04   -0.15211E-03 10424   0.118E+00    0.321E+00
DAV:  10    -0.298435690052E+03    0.21789E-03   -0.70930E-04 10808   0.334E-01    0.212E+00
DAV:  11    -0.298435683751E+03    0.63007E-05   -0.23667E-04  9760   0.106E-01    0.214E+00
DAV:  12    -0.298435534263E+03    0.14949E-03   -0.21000E-04  8192   0.447E-01    0.104E+00
DAV:  13    -0.298435432070E+03    0.10219E-03   -0.23157E-04  9984   0.369E-01    0.246E-01
DAV:  14    -0.298435420669E+03    0.11401E-04   -0.56306E-05  6024   0.141E-01    0.230E-01
DAV:  15    -0.298435409847E+03    0.10822E-04   -0.13103E-04  7768   0.130E-01    0.674E-02
DAV:  16    -0.298435412420E+03   -0.25728E-05   -0.12585E-05  4736   0.497E-02
   1 F= -.29843541E+03 E0= -.29843541E+03  d E =-.153937E-51
  in kB      48.54515    48.35475    48.46755     0.00213    -0.01170    -0.01371
  external pressure =       48.46 kB  Pullay stress =        0.00 kB

Zn2Au at 5 GPa, as DFT relaxed it:
Pnma; a 4.896, b 4.297, c 8.281, α 90.0, β 90.0, γ 90.0
Zn 4c 0.144 0.250 0.327
Zn 4c 0.830 0.750 0.013
Au 4c 0.189 0.250 0.653
Zn has 11 or 12 neighbours at 2.63–3.00 Å; Au has 12 neighbours at 2.63–2.93 Å.

VASP's OSZICAR for Zn2Au at 5 GPa, and the stress from its OUTCAR, to which the script adds a correction for the finite basis (the Pulay stress):
       N       E                     dE             d eps       ncg     rms          rms(c)
DAV:   1    -0.268084264787E+03   -0.26808E+03   -0.48943E+00 20440   0.279E+01    0.503E+00
DAV:   2    -0.267869237906E+03    0.21503E+00   -0.11931E+00 18640   0.286E+01    0.442E+00
DAV:   3    -0.267884730902E+03   -0.15493E-01   -0.18034E-01 19696   0.128E+01    0.280E+00
DAV:   4    -0.267888312884E+03   -0.35820E-02   -0.74292E-02 16616   0.163E+01    0.338E-01
DAV:   5    -0.267884383269E+03    0.39296E-02   -0.25235E-02 16520   0.102E+01    0.886E-02
DAV:   6    -0.267885389861E+03   -0.10066E-02   -0.96655E-03 21064   0.147E+00    0.161E-01
DAV:   7    -0.267885520614E+03   -0.13075E-03   -0.12802E-03 12984   0.564E-01    0.167E-01
DAV:   8    -0.267885530480E+03   -0.98661E-05   -0.68704E-05 17496   0.437E-01    0.161E-01
DAV:   9    -0.267885704399E+03   -0.17392E-03   -0.59382E-04 16768   0.116E+00    0.921E-02
DAV:  10    -0.267885890553E+03   -0.18615E-03   -0.26606E-04 15192   0.111E+00    0.110E-01
DAV:  11    -0.267885754612E+03    0.13594E-03   -0.23130E-04 17424   0.515E-01    0.909E-02
DAV:  12    -0.267885760269E+03   -0.56578E-05   -0.12935E-05 10600   0.561E-02    0.893E-02
DAV:  13    -0.267885768559E+03   -0.82893E-05   -0.36202E-06  7728   0.492E-02    0.915E-02
DAV:  14    -0.267885766456E+03    0.21028E-05   -0.73812E-07  7680   0.121E-02
   1 F= -.26788577E+03 E0= -.26787702E+03  d E =-.174914E-01
  in kB      28.82176    27.83411    27.29256    -0.00000     0.00000     0.00000
  external pressure =       27.98 kB  Pullay stress =        0.00 kB

Rb2ZnH4 at 5 GPa, as DFT relaxed it:
Pnma; a 7.584, b 5.608, c 9.863, α 90.0, β 90.0, γ 90.0
Rb 4c 0.165 0.750 0.597
Rb 4c 0.478 0.750 0.316
Zn 4c 0.246 0.750 0.917
H 8d 0.326 0.985 0.845
H 4c 0.033 0.750 0.901
H 4c 0.811 0.750 0.426
Rb has 9 or 11 H at 2.64–3.17 Å; Zn has 4 H at 1.61–1.62 Å.

VASP's OSZICAR for Rb2ZnH4 at 5 GPa, and the stress from its OUTCAR, to which the script adds a correction for the finite basis (the Pulay stress):
       N       E                     dE             d eps       ncg     rms          rms(c)
DAV:   1    -0.223779115031E+03   -0.22378E+03   -0.31590E+00  4184   0.826E+00    0.305E+01
DAV:   2    -0.223793411149E+03   -0.14296E-01   -0.36353E-01  4816   0.657E+00    0.247E+01
DAV:   3    -0.223875321752E+03   -0.81911E-01   -0.69147E-01  4464   0.949E+00    0.661E+01
DAV:   4    -0.223777017807E+03    0.98304E-01   -0.65505E-01  4432   0.880E+00    0.334E+00
DAV:   5    -0.223790299038E+03   -0.13281E-01   -0.10653E-01  4960   0.136E+00    0.347E+00
DAV:   6    -0.223792024472E+03   -0.17254E-02   -0.15287E-02  4736   0.703E-01    0.232E+00
DAV:   7    -0.223792203790E+03   -0.17932E-03   -0.31494E-03  4840   0.211E-01    0.238E+00
DAV:   8    -0.223792115461E+03    0.88328E-04   -0.55298E-04  4064   0.169E-01    0.122E+00
DAV:   9    -0.223792138425E+03   -0.22963E-04   -0.54526E-04  3712   0.706E-02    0.103E+00
DAV:  10    -0.223792106895E+03    0.31530E-04   -0.10106E-04  3376   0.555E-02    0.320E-01
DAV:  11    -0.223792110402E+03   -0.35068E-05   -0.34398E-05  2048   0.367E-02
   1 F= -.22379211E+03 E0= -.22379211E+03  d E =-.366921E-24
  in kB      47.69006    48.05704    48.05033     0.00000     0.00000     0.00000
  external pressure =       47.93 kB  Pullay stress =        0.00 kB

Cs2ZnH4 at 5 GPa, as DFT relaxed it:
Pnma; a 7.871, b 5.889, c 10.295, α 90.0, β 90.0, γ 90.0
Cs 4c 0.669 0.750 0.097
Cs 4c 0.979 0.750 0.814
Zn 4c 0.750 0.750 0.416
H 8d 0.827 0.974 0.346
H 4c 0.545 0.750 0.400
H 4c 0.315 0.750 0.935
Cs has 9 or 11 H at 2.78–3.27 Å; Zn has 4 H at 1.62 Å.

VASP's OSZICAR for Cs2ZnH4 at 5 GPa, and the stress from its OUTCAR, to which the script adds a correction for the finite basis (the Pulay stress):
       N       E                     dE             d eps       ncg     rms          rms(c)
DAV:   1    -0.307569357231E+03   -0.30757E+03   -0.50403E+00  3664   0.268E+01    0.648E+00
DAV:   2    -0.307417024948E+03    0.15233E+00   -0.14550E+00  3832   0.270E+01    0.295E+00
DAV:   3    -0.307413253264E+03    0.37717E-02   -0.11375E-01  4296   0.498E+00    0.182E+00
DAV:   4    -0.307413680111E+03   -0.42685E-03   -0.17959E-02  4384   0.713E-01    0.435E-01
DAV:   5    -0.307413906622E+03   -0.22651E-03   -0.15485E-03  3976   0.514E-01    0.204E-01
DAV:   6    -0.307413883896E+03    0.22726E-04   -0.62934E-04  3672   0.542E-01    0.300E-02
DAV:   7    -0.307413893353E+03   -0.94562E-05   -0.64263E-05  3120   0.109E-01    0.119E-02
DAV:   8    -0.307413886128E+03    0.72241E-05   -0.32343E-06  1928   0.401E-02
   1 F= -.30741389E+03 E0= -.30741389E+03  d E =-.338250E-11
  in kB      48.13400    46.20337    48.94411    -0.00000     0.00000     0.00000
  external pressure =       47.76 kB  Pullay stress =        0.00 kB

H at 5 GPa, as DFT relaxed it:
Cmce; a 3.668, b 3.609, c 3.652, α 90.0, β 90.0, γ 90.0
H 8f 0.500 0.074 0.070
H–H contacts of 0.74 Å.

VASP's OSZICAR for H at 5 GPa, and the stress from its OUTCAR, to which the script adds a correction for the finite basis (the Pulay stress):
       N       E                     dE             d eps       ncg     rms          rms(c)
DAV:   1    -0.134792951040E+02   -0.13479E+02   -0.11406E-01  7864   0.167E+00    0.111E-01
DAV:   2    -0.134796831020E+02   -0.38800E-03   -0.72651E-04 10848   0.145E-01    0.698E-02
DAV:   3    -0.134797947535E+02   -0.11165E-03   -0.11175E-04  8120   0.652E-02    0.391E-03
DAV:   4    -0.134797952695E+02   -0.51603E-06   -0.15540E-07 10856   0.205E-03    0.247E-03
DAV:   5    -0.134797958909E+02   -0.62136E-06   -0.37651E-07  8224   0.328E-03
   1 F= -.13479796E+02 E0= -.13479796E+02  d E =-.659868E-16
  in kB      42.05175    42.51655    42.56469     0.00000    -0.00000     0.00000
  external pressure =       42.38 kB  Pullay stress =        0.00 kB
